# Powder patterns and thermal motion: In4TeCl16, polymorph S4

DFT here is VASP in r²SCAN+rVV10.

The nominal charges in In4TeCl16 are In +3, Te +4 and Cl -1.

Conventional cell of polymorph S4 at 300 K, from DFT's static cell and the learned potential's expansion by zero-point and thermal motion together
| Space group | a (Å) | b | c | α (°) | β | γ |
| --- | --- | --- | --- | --- | --- | --- |
| P1 | 6.452 | 11.211 | 18.093 | 90.0 | 83.1 | 90.0 |

Its highest X-ray peaks from 2θ = 3.1° to 70°, simulated for a wavelength of 1.5406 Å and lines 0.12° wide, each given by the reflection that adds the most at its top, and how far the learned potential's own cell would shift that
| h k l | d (Å) | 2θ (°) | Peak's height (highest = 100) | Shift in 2θ (°) |
| --- | --- | --- | --- | --- |
| 0 0 1 | 17.961 | 4.92 | 89 | 0.04 |
| 0 1 0 | 11.211 | 7.88 | 27 | 0.12 |
| 0 1 1 | 9.512 | 9.29 | 34 | 0.12 |
| 0 0 3 | 5.987 | 14.78 | 100 | 0.12 |
| 1 −3 3 | 2.916 | 30.64 | 29 | 0.36 |
| 1 −3 4 | 2.699 | 33.16 | 61 | 0.37 |

Mean square displacements in S4 at 300 K, in the learned potential (Å²)
| Cl | In | Te |
| --- | --- | --- |
| 0.0381 | 0.0204 | 0.0444 |

Limits and warnings
Texture, absorption, anomalous scattering and diffuse scattering are left out.
Neutrons are strongly absorbed by natural In, and that absorption is left out.
With the force constants interpolated between the supercell's own wave vectors, S4 has imaginary modes down to 0.14i THz, which are left out of any sum that meets them. At q = (0, 0, −1/2) in the conventional cell's reciprocal axes, interpolation gives 0.14i THz, and a supercell that holds that wave vector gives 0.23 THz. So that mode is an artefact of the interpolation.
In S4 41% of the rms force at 300 K isn't harmonic, so its values at that temperature and above are rough.
No separate long-range electric term is added to the phonons, so the splitting of longitudinal from transverse optical modes is missing at Γ and rough near it.
